# A search for the easiest sulfiding for S107: NaFeCuO2

Its self-consistent runs, the preliminary ones and those for corrections included. Energies and band edges depend on the program, functional, cutoff and k-points
| Program | Functional | Cutoff (eV) | Cell | Å³/atom | k-points | Energy (eV) | Pressure (GPa) | Largest force (eV/Å) |
| --- | --- | --- | --- | --- | --- | --- | --- | --- |
| VASP | r2scan+rvv10 (spin) | 500 | Na1Fe1O2 | 10.486 | 16 | −37.17784 |  | 0.0190 |
| VASP | r2scan+rvv10 (spin) | 600 | Na1Fe1O2 | 10.424 | 16 | −37.24034 | −0.011 | 0.0022 |
| VASP | r2scan+rvv10 (spin) | 600 | Na1Fe1O2 | 10.424 | 60 | −37.24184 | −0.015 | 0.0040 |
| VASP | r2scan+rvv10 | 500 | Na1Fe1O2 | 10.424 | 35 | −35.63046 |  | 1.7943 |
| VASP | r2scan+rvv10 (spin) | 500 | Na1Fe1O2 | 10.424 | 35 | −37.17967 |  | 0.0260 |
| VASP | r2scan+rvv10 (spin) | 500 | Na2Fe2O4 | 10.424 | 46 | −74.36905 |  | 0.2150 |
| VASP | r2scan+rvv10 (spin) | 500 | Na2Fe2O4 | 10.424 | 20 | −74.36386 |  | 0.0315 |
| VASP | r2scan+rvv10 (spin) | 500 | Na2Fe2O4 | 10.424 | 42 | −74.37001 |  | 0.2142 |
| VASP | r2scan+rvv10 (spin) | 500 | Na4Fe4O8 | 10.424 | 21 | −148.73579 |  | 0.2162 |
| VASP | r2scan+rvv10 (spin) | 600 | Na2Fe2O4 | 10.385 | 13 | −74.50937 | −0.012 | 0.0064 |
| VASP | r2scan+rvv10 | 600 | Na1Fe1O2 | 9.261 | 16 | −36.16783 | −0.026 | 0.0027 |
| VASP | r2scan+rvv10 | 600 | Na1Fe1O2 | 9.269 | 35 | −36.17671 | −0.113 | 0.0229 |
| VASP | r2scan+rvv10 | 600 | S1H2 | 650.000 | 1 | −14.82476 | −0.001 | 0.0001 |
| VASP | r2scan+rvv10 | 600 | S1H2 | 650.000 | 1 | −14.82476 | −0.001 | 0.0002 |
| VASP | r2scan+rvv10 | 600 | O1H2 | 650.000 | 1 | −15.06425 | −0.002 | 0.0013 |
| VASP | r2scan+rvv10 | 600 | O1H2 | 650.000 | 1 | −15.06427 | −0.002 | 0.0012 |
| VASP | r2scan+rvv10 (spin) | 500 | Fe6O8 | 10.751 | 4 | −159.30043 |  | 0.0158 |
| VASP | r2scan+rvv10 (spin) | 600 | Fe6O8 | 10.684 | 8 | −159.68650 | 0.069 | 0.0109 |
| VASP | r2scan+rvv10 | 500 | Fe6O8 | 10.684 | 10 | −150.12414 |  | 0.5144 |
| VASP | r2scan+rvv10 (spin) | 500 | Fe6O8 | 10.684 | 10 | −159.29487 |  | 0.0166 |
| VASP | r2scan+rvv10 (spin) | 500 | Fe6O8 | 10.684 | 18 | −159.90878 |  | 0.4779 |
| VASP | r2scan+rvv10 (spin) | 500 | Fe6O8 | 10.684 | 10 | −160.63191 |  | 0.5366 |
| VASP | r2scan+rvv10 (spin) | 600 | Fe6O8 | 10.343 | 8 | −161.18643 | −0.257 | 0.0024 |
| VASP | r2scan+rvv10 (spin) | 600 | Fe6O8 | 10.343 | 20 | −161.19238 | −0.551 | 0.0297 |
| VASP | r2scan+rvv10 (spin) | 500 | Na6Cu8S8 | 17.532 | 6 | −183.42560 |  | 0.0779 |
| VASP | r2scan+rvv10 | 600 | Na6Cu8S8 | 17.111 | 12 | −183.44988 | −0.065 | 0.0049 |
| VASP | r2scan+rvv10 (spin) | 500 | Na6Cu8S8 | 17.111 | 22 | −183.45134 |  | 0.0587 |
| VASP | r2scan+rvv10 | 500 | Na6Cu8S8 | 17.111 | 22 | −183.45125 |  | 0.0590 |
| VASP | r2scan+rvv10 | 600 | Na6Cu8S8 | 17.111 | 38 | −183.41149 | 0.181 | 0.0782 |
| VASP | r2scan+rvv10 (spin) | 500 | Na12Fe8S16 | 20.420 | 6 | −321.04270 |  | 0.9240 |
| VASP | r2scan+rvv10 (spin) | 600 | Na12Fe8S16 | 20.599 | 6 | −322.05896 | −0.007 | 0.0070 |
| VASP | r2scan+rvv10 (spin) | 600 | Na12Fe8S16 | 20.599 | 14 | −322.05926 | 0.050 | 0.0070 |
| VASP | r2scan+rvv10 | 500 | Na12Fe8S16 | 20.599 | 9 | −307.10865 |  | 2.2885 |
| VASP | r2scan+rvv10 (spin) | 500 | Na12Fe8S16 | 20.599 | 9 | −321.52516 |  | 0.0125 |
| VASP | r2scan+rvv10 (spin) | 500 | Na12Fe8S16 | 20.599 | 9 | −321.26155 |  | 0.9495 |
| VASP | r2scan+rvv10 (spin) | 500 | Na12Fe8S16 | 20.599 | 9 | −321.64572 |  | 0.0338 |
| VASP | r2scan+rvv10 (spin) | 500 | Na12Fe8S16 | 20.599 | 9 | −322.64011 |  | 1.0593 |
| VASP | r2scan+rvv10 (spin) | 500 | Na12Fe8S16 | 20.599 | 9 | −322.99057 |  | 0.6190 |
| VASP | r2scan+rvv10 (spin) | 600 | Na12Fe8S16 | 20.086 | 5 | −323.88896 | 0.009 | 0.0075 |
| VASP | r2scan+rvv10 (spin) | 600 | Na12Fe8S16 | 20.086 | 12 | −323.88629 | 0.088 | 0.0056 |
| VASP | r2scan+rvv10 (spin) | 500 | Fe4O6 | 10.229 | 13 | −111.10627 |  | 0.0813 |
| VASP | r2scan+rvv10 (spin) | 600 | Fe4O6 | 10.246 | 13 | −111.38241 | 0.034 | 0.0098 |
| VASP | r2scan+rvv10 (spin) | 600 | Fe4O6 | 10.246 | 32 | −111.38109 | 0.055 | 0.0086 |
| VASP | r2scan+rvv10 | 500 | Fe4O6 | 10.246 | 16 | −105.29648 |  | 0.7255 |
| VASP | r2scan+rvv10 (spin) | 500 | Fe4O6 | 10.246 | 16 | −111.11300 |  | 0.0346 |
| VASP | r2scan+rvv10 (spin) | 500 | Fe4O6 | 10.246 | 16 | −112.62834 |  | 0.1561 |
| VASP | r2scan+rvv10 (spin) | 500 | Fe4O6 | 10.246 | 16 | −112.04522 |  | 0.2170 |
| VASP | r2scan+rvv10 (spin) | 500 | Fe4O6 | 10.246 | 16 | −111.85768 |  | 0.4342 |
| VASP | r2scan+rvv10 (spin) | 500 | Fe8O12 | 10.246 | 20 | −223.94568 |  | 0.2150 |
| VASP | r2scan+rvv10 (spin) | 500 | Fe8O12 | 10.246 | 20 | −224.32247 |  | 0.3780 |
| VASP | r2scan+rvv10 (spin) | 600 | Fe4O6 | 9.866 | 6 | −113.00784 | 0.116 | 0.0030 |
| VASP | r2scan+rvv10 (spin) | 500 | Na12Fe4S12 | 21.681 | 6 | −224.02466 |  | 0.6508 |
| VASP | r2scan+rvv10 (spin) | 600 | Na12Fe4S12 | 21.438 | 6 | −224.42698 | 0.023 | 0.0343 |
| VASP | r2scan+rvv10 (spin) | 600 | Na12Fe4S12 | 21.438 | 17 | −224.42815 | 0.122 | 0.0324 |
| VASP | r2scan+rvv10 | 500 | Na12Fe4S12 | 21.438 | 8 | −216.15193 |  | 1.7970 |
| VASP | r2scan+rvv10 (spin) | 500 | Na12Fe4S12 | 21.438 | 8 | −224.14753 |  | 0.0376 |
| VASP | r2scan+rvv10 (spin) | 500 | Na12Fe4S12 | 21.438 | 8 | −224.91929 |  | 0.5943 |
| VASP | r2scan+rvv10 (spin) | 500 | Na12Fe4S12 | 21.438 | 8 | −224.20297 |  | 0.0411 |
| VASP | r2scan+rvv10 (spin) | 500 | Na12Fe4S12 | 21.438 | 8 | −224.94235 |  | 0.5810 |
| VASP | r2scan+rvv10 (spin) | 600 | Na12Fe4S12 | 21.092 | 4 | −225.35504 | −0.015 | 0.0203 |
| VASP | r2scan+rvv10 (spin) | 600 | Na12Fe4S12 | 21.092 | 12 | −225.35353 | 0.102 | 0.0172 |
